# Powder patterns and thermal motion: ScTl8FeBr12Cl2, polymorph S1085

DFT here is VASP in r²SCAN+rVV10.

The nominal charges in ScTl8FeBr12Cl2 are Sc +3, Tl +1, Fe +3, Br -1 and Cl -1.

Conventional cell of polymorph S1085 at 300 K, from DFT's static cell and the learned potential's expansion by zero-point and thermal motion together
| Space group | a (Å) | b | c | α (°) | β | γ |
| --- | --- | --- | --- | --- | --- | --- |
| P1 | 11.805 | 12.093 | 13.146 | 65.2 | 69.5 | 76.0 |

Its highest X-ray peaks from 2θ = 3.1° to 70°, simulated for a wavelength of 1.5406 Å and lines 0.12° wide, each given by the reflection that adds the most at its top, and how far the learned potential's own cell would shift that
| h k l | d (Å) | 2θ (°) | Peak's height (highest = 100) | Shift in 2θ (°) |
| --- | --- | --- | --- | --- |
| 0 2 3 | 3.865 | 22.99 | 54 | 0.26 |
| 2 −2 0 | 3.671 | 24.23 | 71 | −0.09 |
| 0 0 4 | 2.862 | 31.22 | 81 | 0.21 |
| 3 3 4 | 2.765 | 32.35 | 59 | 0.28 |
| 3 3 0 | 2.739 | 32.67 | 75 | 0.11 |
| −3 1 2 | 2.729 | 32.79 | 100 | 0.15 |

Mean square displacements in S1085 at 300 K, in the learned potential (Å²)
| Cl | Sc | Fe | Br | Tl |
| --- | --- | --- | --- | --- |
| 0.0372 | 0.0200 | 0.0214 | 0.0338 | 0.0425 |

Limits and warnings
Texture, absorption, anomalous scattering and diffuse scattering are left out.
The neutron pattern is the nuclei's alone, with no magnetic lines.
With the force constants interpolated between the supercell's own wave vectors, S1085 has imaginary modes down to 0.02i THz, which are left out of any sum that meets them. They may be artefacts of that interpolation.
In S1085 42% of the rms force at 300 K isn't harmonic, so its values at that temperature and above are rough.
No separate long-range electric term is added to the phonons, so the splitting of longitudinal from transverse optical modes is missing at Γ and rough near it.
Fluorescence from Fe would raise the background at this wavelength (copper Kα₁).
